# Local structure and the atoms' vibrations: VCo5F20, polymorph S4

The nominal charges in VCo5F20 are V +5, Co +3 and F -1.

Local structure and the atoms' vibrations of polymorph S4: near contacts, from the learned potential's harmonic phonons
| Pair | Contacts in the primitive cell | Mean length (Å) | Static variance (Å²) | Thermal σ² at 20 K (Å²) | At 300 K | Range of lengths (Å) | Range of σ² at 300 K |
| --- | --- | --- | --- | --- | --- | --- | --- |
| V–F from 1.69 Å | 8 | 1.707 | 0.0002 | 0.0016 | 0.0017 | 1.690 to 1.723 | 0.0016 to 0.0018 |
| V–F from 1.96 Å | 4 | 1.973 | 0.0002 | 0.0033 | 0.0057 | 1.957 to 1.988 | 0.0053 to 0.0059 |
| Co–F from 1.71 Å | 58 | 1.901 | 0.0030 | 0.0029 | 0.0045 | 1.708 to 1.998 | 0.0017 to 0.0067 |
| Co–F from 2.23 Å | 2 | 2.263 | 0.0008 | 0.0069 | 0.0265 | 2.235 to 2.291 | 0.0217 to 0.0312 |

The atoms' vibrations in S4, where β is the reduced partition function ratio for a nominal isotope one unit heavier than the element's mean mass
| Element | Kinetic energy at 300 K (meV) | Mean force constant (N/m) | 1000 ln β per mass unit at 300 K | At 600 K |
| --- | --- | --- | --- | --- |
| F | 47.64 | 148 | 17.13 | 4.61 |
| V | 54.30 | 748 | 11.56 | 3.28 |
| Co | 45.65 | 345 | 4.43 | 1.17 |

Limits and warnings
The motion is harmonic, so the peaks are symmetric. These values have no error bar of their own.
With the force constants interpolated between the supercell's own wave vectors, S4 has imaginary modes down to 0.28i THz, which are left out of any sum that meets them. At q = (1/8, 0, 0) in the conventional cell's reciprocal axes, interpolation gives 0.28i THz, and a supercell that holds that wave vector gives 0.34 THz. So that mode is an artefact of the interpolation.
The potential has no spins, so magnetic order, its heat capacity and its coupling to the lattice are left out.
In S4 50% of the rms force at 600 K isn't harmonic, so its values at that temperature and above are rough.
No separate long-range electric term is added to the phonons, so the splitting of longitudinal from transverse optical modes is missing at Γ and rough near it.

Wall time and hardware
The phonons, the pair distributions and the neutron spectra together, in the learned potential, for S4 (52 atoms in the cell): 34 s on one H100 and 20 CPU cores, both shared with up to five other calculations.
